# A search for the easiest sulfiding for F1-1: KRbV3AgO9

Its self-consistent runs, the preliminary ones and those for corrections included. Energies and band edges depend on the cutoff and k-points, and different programs and functionals share no zero
| Program | Functional | Cutoff (eV) | Cell | Å³/atom | k-points | Energy (eV) | Pressure (GPa) | Largest force (eV/Å) |
| --- | --- | --- | --- | --- | --- | --- | --- | --- |
| VASP | r2scan+rvv10 (spin) | 500 | Rb4V4O12 | 17.173 | 8 | −247.30360 |  | 0.6226 |
| VASP | r2scan+rvv10 | 600 | Rb4V4O12 | 16.701 | 5 | −247.43770 | −0.048 | 0.0117 |
| VASP | r2scan+rvv10 | 600 | Rb4V4O12 | 16.701 | 22 | −247.43784 | −0.063 | 0.0124 |
| VASP | r2scan+rvv10 (spin) | 500 | K2V4Ag2O12 | 14.978 | 9 | −230.82541 |  | 0.5383 |
| VASP | r2scan+rvv10 | 600 | K2V4Ag2O12 | 14.632 | 6 | −231.00874 | −0.023 | 0.0304 |
| VASP | r2scan+rvv10 | 600 | K2V4Ag2O12 | 14.632 | 24 | −231.00837 | −0.032 | 0.0303 |
| VASP | r2scan+rvv10 (spin) | 500 | V2Ag6O8 | 14.434 | 9 | −210.65003 |  | 0.3415 |
| VASP | r2scan+rvv10 | 600 | V2Ag6O8 | 14.088 | 6 | −210.84036 | 0.165 | 0.0288 |
| VASP | r2scan+rvv10 | 600 | V2Ag6O8 | 14.088 | 34 | −210.84067 | 0.189 | 0.0289 |
| VASP | r2scan+rvv10 (spin) | 500 | K4V4O12 | 15.663 | 8 | −216.45927 |  | 0.6091 |
| VASP | r2scan+rvv10 | 600 | K4V4O12 | 15.178 | 6 | −216.59901 | −0.028 | 0.0071 |
| VASP | r2scan+rvv10 | 600 | K4V4O12 | 15.178 | 22 | −216.59818 | −0.029 | 0.0053 |
| VASP | r2scan+rvv10 (spin) | 500 | Rb3V5O14 | 15.825 | 8 | −264.05617 |  | 0.8256 |
| VASP | r2scan+rvv10 | 600 | Rb3V5O14 | 15.190 | 4 | −264.22837 | −0.031 | 0.0129 |
| VASP | r2scan+rvv10 | 600 | Rb3V5O14 | 15.190 | 16 | −264.22981 | −0.004 | 0.0149 |
| VASP | r2scan+rvv10 | 600 | S1H2 | 650.000 | 1 | −14.82476 | −0.001 | 0.0001 |
| VASP | r2scan+rvv10 | 600 | S1H2 | 650.000 | 1 | −14.82476 | −0.001 | 0.0002 |
| VASP | r2scan+rvv10 | 600 | O1H2 | 650.000 | 1 | −15.06425 | −0.002 | 0.0013 |
| VASP | r2scan+rvv10 | 600 | O1H2 | 650.000 | 1 | −15.06426 | −0.002 | 0.0012 |
| VASP | r2scan+rvv10 (spin) | 500 | Ag8S4 | 19.886 | 11 | −182.54412 |  | 0.0536 |
| VASP | r2scan+rvv10 | 600 | Ag8S4 | 19.340 | 8 | −182.74432 | 0.035 | 0.0121 |
| VASP | r2scan+rvv10 | 600 | Ag8S4 | 19.340 | 32 | −182.75165 | 0.097 | 0.0290 |
| VASP | r2scan+rvv10 (spin) | 500 | Rb6Ag30S18 | 23.946 | 4 | −818.73883 |  | 0.0579 |
| VASP | r2scan+rvv10 | 600 | Rb6Ag30S18 | 22.705 | 4 | −819.64998 | −0.047 | 0.0129 |
| VASP | r2scan+rvv10 | 600 | Rb6Ag30S18 | 22.705 | 12 | −819.65677 | −0.010 | 0.0100 |
| VASP | r2scan+rvv10 | 600 | Rb6Ag30S18 | 22.705 | 9 | −819.65621 | −0.017 | 0.0100 |
| VASP | r2scan+rvv10 (spin) | 500 | K8S4O16 | 15.361 | 6 | −247.31934 |  | 0.0981 |
| VASP | r2scan+rvv10 | 600 | K8S4O16 | 14.867 | 5 | −247.46121 | 0.054 | 0.0065 |
| VASP | r2scan+rvv10 | 600 | K8S4O16 | 14.867 | 16 | −247.46129 | 0.018 | 0.0074 |
| VASP | r2scan+rvv10 (spin) | 500 | O10K2V4 | 14.502 | 10 | −179.10755 |  | 0.7297 |
| VASP | r2scan+rvv10 (spin) | 600 | O10K2V4 | 13.547 | 10 | −179.28473 | −0.058 | 0.0193 |
| VASP | r2scan+rvv10 (spin) | 600 | O10K2V4 | 13.420 | 10 | −179.28501 | 0.053 | 0.0105 |
| VASP | r2scan+rvv10 (spin) | 600 | O10K2V4 | 13.420 | 30 | −179.28521 | 0.051 | 0.0096 |
| VASP | r2scan+rvv10 | 500 | O10K2V4 | 13.420 | 16 | −178.77384 |  | 0.4666 |
| VASP | r2scan+rvv10 (spin) | 500 | O10K2V4 | 13.420 | 16 | −179.21648 |  | 0.0161 |
| VASP | r2scan+rvv10 (spin) | 500 | O10K2V4 | 13.420 | 16 | −179.19222 |  | 0.0199 |
| VASP | r2scan+rvv10 (spin) | 500 | O10K2V4 | 13.420 | 16 | −178.82811 |  | 0.4785 |
| VASP | r2scan+rvv10 (spin) | 500 | O10K2V4 | 13.420 | 16 | −178.77384 |  | 0.4670 |
| VASP | r2scan+rvv10 (spin) | 500 | O20K4V8 | 13.420 | 10 | −357.63983 |  | 0.4822 |
| VASP | r2scan+rvv10 (spin) | 500 | O10K2V4 | 13.420 | 16 | −179.21378 |  | 0.0131 |
| VASP | r2scan+rvv10 (spin) | 500 | O20K4V8 | 13.420 | 10 | −358.42762 |  | 0.0137 |
| VASP | r2scan+rvv10 | 600 | O10K2V4 | 13.354 | 10 | −178.84999 | −0.017 | 0.0214 |
| VASP | r2scan+rvv10 | 600 | O10K2V4 | 13.377 | 15 | −178.84481 | 0.019 | 0.0277 |
| VASP | r2scan+rvv10 (spin) | 600 | O20K4V8 | 13.424 | 8 | −358.57130 | 0.063 | 0.0190 |
| VASP | r2scan+rvv10 (spin) | 600 | O10K2V4 | 13.420 | 27 | −179.28526 | 0.043 | 0.0102 |
| VASP | r2scan+rvv10 (spin) | 500 | O10K2V4 | 14.502 | 22 | −179.10735 |  | 0.7319 |
| VASP | r2scan+rvv10 (spin) | 500 | O10K2V4 | 14.502 | 22 | −179.08171 |  | 0.7381 |
| VASP | r2scan+rvv10 (spin) | 500 | O10K2V4 | 14.502 | 22 | −179.08172 |  | 0.7400 |
| VASP | r2scan+rvv10 (spin) | 500 | O20K4V8 | 14.502 | 16 | −358.27368 |  | 0.7446 |
| VASP | r2scan+rvv10 (spin) | 600 | O20K4V8 | 13.485 | 7 | −358.64376 | 0.023 | 0.0315 |
| VASP | r2scan+rvv10 (spin) | 600 | O20K4V8 | 13.429 | 7 | −358.64499 | 0.034 | 0.0125 |
| VASP | r2scan+rvv10 (spin) | 500 | O10Rb2V4 | 14.956 | 10 | −194.38654 |  | 0.8063 |
| VASP | r2scan+rvv10 (spin) | 600 | O10Rb2V4 | 14.989 | 10 | −194.49240 | −0.048 | 0.0134 |
| VASP | r2scan+rvv10 (spin) | 600 | O10Rb2V4 | 14.989 | 30 | −194.49342 | −0.098 | 0.0145 |
| VASP | r2scan+rvv10 | 500 | O10Rb2V4 | 14.989 | 15 | −193.92913 |  | 0.4212 |
| VASP | r2scan+rvv10 (spin) | 500 | O10Rb2V4 | 14.989 | 15 | −194.42995 |  | 0.0321 |
| VASP | r2scan+rvv10 (spin) | 500 | O10Rb2V4 | 14.989 | 15 | −194.40448 |  | 0.0424 |
| VASP | r2scan+rvv10 (spin) | 500 | O10Rb2V4 | 14.989 | 15 | −193.99320 |  | 0.4285 |
| VASP | r2scan+rvv10 (spin) | 500 | O10Rb2V4 | 14.989 | 15 | −193.98185 |  | 0.4504 |
| VASP | r2scan+rvv10 (spin) | 500 | O20Rb4V8 | 14.989 | 10 | −387.96593 |  | 0.4443 |
| VASP | r2scan+rvv10 (spin) | 500 | O20Rb4V8 | 14.989 | 10 | −388.86214 |  | 0.0236 |
| VASP | r2scan+rvv10 (spin) | 600 | O10Rb2V4 | 14.989 | 30 | −194.49326 | −0.093 | 0.0143 |
| VASP | r2scan+rvv10 (spin) | 500 | Ag8S4 | 20.278 | 11 | −182.53411 |  | 0.0579 |
| VASP | r2scan+rvv10 | 600 | Ag8S4 | 19.368 | 8 | −182.74487 | 0.042 | 0.0104 |
| VASP | r2scan+rvv10 | 600 | Ag8S4 | 19.368 | 32 | −182.75180 | 0.056 | 0.0285 |
| VASP | r2scan+rvv10 (spin) | 500 | V2O4 | 9.779 | 15 | −70.80992 |  | 0.0001 |
| VASP | r2scan+rvv10 (spin) | 600 | V2O4 | 9.656 | 24 | −70.82915 | 0.282 | 0.0129 |
| VASP | r2scan+rvv10 | 500 | V2O4 | 9.656 | 36 | −70.33132 |  | 0.1467 |
| VASP | r2scan+rvv10 (spin) | 500 | V2O4 | 9.656 | 36 | −70.79242 |  | 0.0370 |
| VASP | r2scan+rvv10 (spin) | 500 | V2O4 | 9.656 | 36 | −70.51815 |  | 0.0458 |
| VASP | r2scan+rvv10 (spin) | 500 | V4O8 | 9.656 | 20 | −141.09205 |  | 0.5482 |
| VASP | r2scan+rvv10 (spin) | 500 | V4O8 | 9.656 | 28 | −141.24444 |  | 0.0795 |
| VASP | r2scan+rvv10 (spin) | 500 | V4O8 | 9.656 | 18 | −141.09711 |  | 0.5008 |
| VASP | r2scan+rvv10 (spin) | 500 | V2O4 | 9.656 | 36 | −70.79461 |  | 0.0437 |
| VASP | r2scan+rvv10 (spin) | 600 | V4O8 | 9.644 | 15 | −141.08278 | 0.130 | 0.0156 |
| VASP | r2scan+rvv10 (spin) | 600 | V2O4 | 9.656 | 90 | −70.82967 | 0.249 | 0.0399 |
| VASP | r2scan+rvv10 (spin) | 600 | V4O8 | 9.644 | 50 | −141.08181 | 0.219 | 0.0182 |
| VASP | r2scan+rvv10 (spin) | 600 | V4O8 | 9.704 | 15 | −141.38360 | 0.296 | 0.0314 |
| VASP | r2scan+rvv10 (spin) | 600 | V4O8 | 9.704 | 30 | −141.38598 | 0.300 | 0.0271 |
| VASP | r2scan+rvv10 (spin) | 500 | K6Ag30S18 | 22.908 | 4 | −772.79572 |  | 0.0444 |
| VASP | r2scan+rvv10 | 600 | K6Ag30S18 | 21.818 | 4 | −773.66619 | −0.006 | 0.0125 |
| VASP | r2scan+rvv10 | 600 | K6Ag30S18 | 21.818 | 12 | −773.67561 | 0.014 | 0.0131 |
| VASP | r2scan+rvv10 | 600 | K6Ag30S18 | 21.818 | 9 | −773.67529 | 0.013 | 0.0130 |
| VASP | r2scan+rvv10 (spin) | 500 | O10K2V4 | 14.337 | 10 | −179.12313 |  | 0.7482 |
| VASP | r2scan+rvv10 (spin) | 600 | O10K2V4 | 13.490 | 10 | −179.28467 | −0.013 | 0.0142 |
| VASP | r2scan+rvv10 (spin) | 600 | O10K2V4 | 13.467 | 10 | −179.28524 | −0.105 | 0.0101 |
| VASP | r2scan+rvv10 (spin) | 600 | O10K2V4 | 13.467 | 30 | −179.28541 | −0.086 | 0.0103 |
| VASP | r2scan+rvv10 | 500 | O10K2V4 | 13.467 | 16 | −178.77211 |  | 0.4663 |
| VASP | r2scan+rvv10 (spin) | 500 | O10K2V4 | 13.467 | 16 | −179.21566 |  | 0.0205 |
| VASP | r2scan+rvv10 (spin) | 500 | O10K2V4 | 13.467 | 16 | −179.19132 |  | 0.0312 |
| VASP | r2scan+rvv10 (spin) | 500 | O10K2V4 | 13.467 | 16 | −178.82732 |  | 0.4781 |
| VASP | r2scan+rvv10 (spin) | 500 | O10K2V4 | 13.467 | 16 | −178.82160 |  | 0.4819 |
| VASP | r2scan+rvv10 (spin) | 500 | O20K4V8 | 13.467 | 10 | −357.63977 |  | 0.4827 |
| VASP | r2scan+rvv10 (spin) | 500 | O10K2V4 | 13.467 | 16 | −179.21374 |  | 0.0188 |
| VASP | r2scan+rvv10 (spin) | 500 | O20K4V8 | 13.467 | 10 | −358.42755 |  | 0.0247 |
| VASP | r2scan+rvv10 (spin) | 600 | O10K2V4 | 13.467 | 27 | −179.28545 | −0.074 | 0.0104 |
| VASP | r2scan+rvv10 (spin) | 500 | Rb4Ag28S16 | 21.617 | 5 | −728.10448 |  | 0.0414 |
| VASP | r2scan+rvv10 | 600 | Rb4Ag28S16 | 20.788 | 5 | −728.85020 | 0.032 | 0.0074 |
| VASP | r2scan+rvv10 | 600 | Rb4Ag28S16 | 20.788 | 10 | −728.85801 | 0.029 | 0.0107 |
| VASP | r2scan+rvv10 | 600 | Rb4Ag28S16 | 20.788 | 8 | −728.85954 | 0.016 | 0.0104 |
| VASP | r2scan+rvv10 (spin) | 500 | Rb1V4O8 | 11.349 | 14 | −159.88026 |  | 0.2734 |
| VASP | r2scan+rvv10 (spin) | 600 | Rb1V4O8 | 11.178 | 25 | −159.98803 | 0.105 | 0.0387 |
| VASP | r2scan+rvv10 | 500 | Rb1V4O8 | 11.178 | 34 | −157.70372 |  | 0.4601 |
| VASP | r2scan+rvv10 (spin) | 500 | Rb1V4O8 | 11.178 | 34 | −159.92130 |  | 0.0392 |
| VASP | r2scan+rvv10 (spin) | 500 | Rb1V4O8 | 11.178 | 34 | −159.71001 |  | 0.4166 |
| VASP | r2scan+rvv10 (spin) | 500 | Rb1V4O8 | 11.178 | 34 | −159.69997 |  | 0.5482 |
| VASP | r2scan+rvv10 (spin) | 500 | Rb2V8O16 | 11.178 | 26 | −319.44168 |  | 0.5601 |
| VASP | r2scan+rvv10 (spin) | 500 | Rb2V8O16 | 11.178 | 20 | −319.74557 |  | 0.1562 |
| VASP | r2scan+rvv10 (spin) | 600 | Rb1V4O8 | 11.192 | 25 | −159.82876 | 0.054 | 0.0256 |
| VASP | r2scan+rvv10 (spin) | 600 | Rb1V4O8 | 11.178 | 95 | −159.98742 | 0.102 | 0.0403 |
| VASP | r2scan+rvv10 (spin) | 600 | Rb1V4O8 | 11.192 | 95 | −159.82848 | 0.044 | 0.0242 |

Further known sources of error: forms, sites, paths or phases that the search missed.
